# Phonons of Cs2NaVO4 in DFT: Cs15Na3Nb2V2AsPO24

Calculated with VASP (r²SCAN+rVV10) and phonopy.

## The displacements

| Run | Atom | Displacement (Å) | Energy above the undisplaced cell (meV) | Restoring force over displacement (eV/Å²) | Electronic steps |
| --- | --- | --- | --- | --- | --- |
| 1 | O 1 | −0.0095 −0.0104 −0.0141 | 1.19 | 4.705 | 13 |
| 2 | O 1 | 0.0095 −0.0104 0.0141 | 5.69 | 27.080 | 14 |
| 3 | O 1 | −0.0200 0.0000 −0.0000 | 2.28 | 9.665 | 13 |
| 4 | O 17 | −0.0095 −0.0104 −0.0141 | 1.56 | 5.550 | 14 |
| 5 | O 17 | −0.0200 0.0000 −0.0000 | 5.66 | 27.186 | 14 |
| 6 | O 21 | −0.0095 −0.0104 −0.0141 | 4.05 | 17.022 | 13 |
| 7 | O 21 | −0.0200 0.0000 −0.0000 | 0.92 | 4.799 | 12 |
| 8 | Na 33 | −0.0095 −0.0104 −0.0141 | 1.05 | 3.495 | 14 |
| 9 | Na 33 | −0.0200 0.0000 −0.0000 | 0.76 | 3.416 | 14 |
| 10 | V 41 | −0.0095 −0.0104 −0.0141 | 10.73 | 52.396 | 13 |
| 11 | V 41 | −0.0200 0.0000 −0.0000 | 9.90 | 49.930 | 13 |
| 12 | Cs 49 | −0.0095 −0.0104 −0.0141 | 1.09 | 3.093 | 12 |
| 13 | Cs 49 | −0.0200 0.0000 −0.0000 | 0.72 | 3.599 | 11 |
| 14 | Cs 57 | −0.0095 −0.0104 −0.0141 | 0.82 | 2.386 | 13 |
| 15 | Cs 57 | −0.0200 0.0000 −0.0000 | 0.48 | 1.671 | 13 |
| 16 | O 1 | 0.0095 0.0104 0.0141 | 1.28 | 4.599 | 13 |
| 17 | O 1 | −0.0095 0.0104 −0.0141 | 5.38 | 25.200 | 13 |
| 18 | O 1 | 0.0200 0.0000 0.0000 | 2.22 | 9.714 | 15 |
| 19 | O 17 | 0.0095 0.0104 0.0141 | 1.26 | 5.432 | 12 |
| 20 | O 17 | 0.0200 0.0000 0.0000 | 5.64 | 29.484 | 12 |
| 21 | O 21 | 0.0095 0.0104 0.0141 | 3.56 | 17.909 | 12 |
| 22 | O 21 | 0.0200 0.0000 0.0000 | 0.99 | 4.761 | 14 |
| 23 | Na 33 | 0.0095 0.0104 0.0141 | 1.04 | 4.303 | 14 |
| 24 | Na 33 | 0.0200 0.0000 0.0000 | 0.77 | 5.275 | 13 |
| 25 | V 41 | 0.0095 0.0104 0.0141 | 10.56 | 50.966 | 13 |
| 26 | V 41 | 0.0200 0.0000 0.0000 | 10.56 | 52.418 | 13 |
| 27 | Cs 49 | 0.0095 0.0104 0.0141 | 0.76 | 3.031 | 13 |
| 28 | Cs 49 | 0.0200 0.0000 0.0000 | 0.74 | 3.677 | 13 |
| 29 | Cs 57 | 0.0095 0.0104 0.0141 | 0.76 | 2.387 | 13 |
| 30 | Cs 57 | 0.0200 0.0000 0.0000 | 0.21 | 1.828 | 12 |

## The run that the report quotes

```
DAV:   7    -0.913326988824E+03    0.91682E-03   -0.33748E-03  1184   0.584E-01    0.202E-01
DAV:   8    -0.913326963559E+03    0.25265E-04   -0.12521E-03  1184   0.169E-01    0.915E-02
DAV:   9    -0.913326914842E+03    0.48717E-04   -0.14263E-04  1104   0.674E-02    0.455E-02
DAV:  10    -0.913326881477E+03    0.33365E-04   -0.18209E-05   744   0.380E-02    0.253E-02
DAV:  11    -0.913326871281E+03    0.10196E-04   -0.11241E-05   680   0.289E-02    0.152E-02
DAV:  12    -0.913326878028E+03   -0.67473E-05   -0.80994E-06   584   0.219E-02    0.527E-03
DAV:  13    -0.913326878586E+03   -0.55750E-06   -0.69117E-06   608   0.162E-02
   1 F= -.91332688E+03 E0= -.91332688E+03  d E =-.937277E-41
```

```
  FREE ENERGIE OF THE ION-ELECTRON SYSTEM (eV)
  ---------------------------------------------------
  free  energy   TOTEN  =      -913.32687859 eV

  energy  without entropy=     -913.32687859  energy(sigma->0) =     -913.32687859
 POSITION                                       TOTAL-FORCE (eV/Angst)
 -----------------------------------------------------------------------------------
      0.60735     -6.24442      5.52077         0.199693     -0.159306      0.065885
     -5.38755     -6.24442      5.51544        -0.005019     -0.001645     -0.001644
     -4.96820     -6.24442     -2.73222         0.006311     -0.009447      0.000922
    -10.96311     -6.24442     -2.73754         0.001767     -0.003213     -0.000227
     -7.02160     -9.29578      2.72157        -0.004108      0.002485      0.006833
     -1.02670     -9.29578      2.72689        -0.007820     -0.009104     -0.006986
     -7.02160     -3.19306      2.72157        -0.004595     -0.006080      0.002061
     -1.02670     -3.19306      2.72689        -0.003120     -0.000888     -0.002354
    -12.59716     -5.96101     -5.53142        -0.004595      0.006080      0.002061
     -6.60226     -5.96101     -5.52609        -0.003120      0.000888     -0.002354
     -7.02160     -5.96101      2.72157        -0.004108     -0.002485      0.006833
     -1.02670     -5.96101      2.72689        -0.007820      0.009104     -0.006986
     -4.96820     -2.90965     -2.73222         0.199693      0.159306      0.065885
    -10.96311     -2.90965     -2.73754        -0.005019      0.001645     -0.001644
     -4.96820     -9.01237     -2.73222         0.006311      0.009447      0.000922
    -10.96311     -9.01237     -2.73754         0.001767      0.003213     -0.000227
    -15.05475     -4.57704     -5.57220         0.014766      0.000652      0.002287
     -9.05984     -4.57704     -5.56687         0.012254     -0.000191      0.002289
     -9.47919     -4.57704      2.68079         0.014766     -0.000652      0.002287
     -3.48429     -4.57704      2.68611         0.012254      0.000191      0.002289
     -7.83857    -10.67976      0.42074        -0.002923      0.001372      0.027001
     -1.84366    -10.67976      0.42606        -0.000677     -0.002816      0.013959
     -7.83857     -4.57704      0.42074        -0.002923     -0.001372      0.027001
     -1.84366     -4.57704      0.42606        -0.000677      0.002816      0.013959
      3.06494     -7.62840      5.56155         0.490671     -0.000000     -0.139646
     -2.92997     -7.62840      5.55623        -0.028672      0.000000      0.000276
     -2.51062     -7.62840     -2.69144        -0.003531      0.000000     -0.004657
     -8.50552     -7.62840     -2.69676        -0.014984      0.000000     -0.001416
     -4.15124     -1.52568     -0.43139         0.104071      0.000000     -0.028490
    -10.14615     -1.52568     -0.43671        -0.001844     -0.000000     -0.022049
     -4.15124     -7.62840     -0.43139         0.001853      0.000000     -0.020541
    -10.14615     -7.62840     -0.43671         0.001188      0.000000     -0.019748
     -4.99589     -4.57704     -4.33149         0.007953      0.006214      0.006227
    -10.99079     -4.57704     -4.33681         0.010474     -0.000593     -0.001050
      0.57967     -4.57704      3.92150         0.007953     -0.006214      0.006227
     -5.41524     -4.57704      3.91617         0.010474      0.000593     -0.001050
     -6.99392     -7.62840      4.32084         0.008764      0.000000     -0.010977
     -0.99902     -7.62840      4.32616         0.017982     -0.000000      0.026008
    -12.56948     -7.62840     -3.93215        -0.008453      0.000000     -0.000711
     -6.57457     -7.62840     -3.92682        -0.008568      0.000000      0.000668
      1.45681     -7.62840      6.11357        -1.056112      0.000000      0.005721
     -4.55810     -7.62840      6.10823         0.008595      0.000000      0.006688
     -4.13875     -7.62840     -2.13943        -0.017146      0.000000      0.005904
    -10.13365     -7.62840     -2.14475        -0.004852      0.000000      0.005092
    -13.42662     -4.57704     -6.12420         0.005879     -0.005675     -0.012131
     -7.43171     -4.57704     -6.11888         0.008551      0.005984      0.000375
     -7.85106     -4.57704      2.12878         0.005879      0.005675     -0.012131
     -1.85615     -4.57704      2.13411         0.008551     -0.005984      0.000375
     -7.18662     -7.62840      0.07107        -0.001579      0.000000      0.012508
     -1.19171     -7.62840      0.07639        -0.002007      0.000000      0.013506
     -7.18662     -1.52568      0.07107         0.012080      0.000000     -0.001542
     -1.19171     -1.52568      0.07639         0.017627      0.000000      0.036443
     -4.80319     -4.57704     -0.08171        -0.003725      0.005672     -0.018396
    -10.79809     -4.57704     -0.08704         0.004544      0.000233     -0.011429
     -4.80319    -10.67976     -0.08171        -0.003725     -0.005672     -0.018396
    -10.79809    -10.67976     -0.08704         0.004544     -0.000233     -0.011429
     -1.91853     -4.57704     -2.60710         0.006486     -0.017069     -0.003812
     -7.91343     -4.57704     -2.61243         0.011020      0.004612      0.000071
      3.65703     -4.57704      5.64588         0.006486      0.017069     -0.003812
     -2.33788     -4.57704      5.64056         0.011020     -0.004612      0.000071
    -10.07128     -7.62840      2.59645        -0.013490      0.000000     -0.005091
     -4.07637     -7.62840      2.60178        -0.005674      0.000000      0.001533
    -15.64683     -7.62840     -5.65653        -0.004076      0.000000      0.000165
     -9.65193     -7.62840     -5.65121        -0.007266      0.000000      0.000597
 -----------------------------------------------------------------------------------
    total drift:                               -0.000231     -0.000000      0.001483
```

## Frequencies at the wave vectors that the supercell holds, in THz

(0.500, 0.000, 0.500): 0.94 1.27 1.37 1.46 1.65 1.68 1.74 1.84 2.06 2.31 2.68 2.75 3.05 3.28 3.37 3.45 3.60 3.66 3.88 4.04 4.67 4.84 4.86 5.68 6.26 6.37 6.63 6.88 7.03 7.16 9.49 9.64 10.14 10.56 10.58 10.98 11.01 11.03 11.70 11.86 23.82 24.42 24.56 24.62 25.32 25.34 25.63 26.23

(0.000, 0.500, 0.500): 1.35 1.35 1.63 1.63 1.75 1.75 1.92 1.92 2.09 2.09 2.45 2.45 2.95 2.95 3.36 3.36 3.98 3.98 4.68 4.68 4.85 4.85 5.14 5.14 6.29 6.29 6.79 6.79 7.07 7.07 9.84 9.84 10.07 10.07 10.80 10.80 11.16 11.16 11.60 11.60 24.17 24.17 24.46 24.46 25.25 25.25 26.04 26.04

(0.500, 0.500, 0.000): 1.38 1.38 1.83 1.83 1.90 1.90 2.01 2.01 2.21 2.21 2.54 2.54 3.13 3.13 3.48 3.48 3.81 3.81 4.16 4.16 4.89 4.89 5.22 5.22 6.20 6.20 6.77 6.77 7.09 7.09 9.80 9.80 10.36 10.36 10.76 10.76 11.52 11.52 11.67 11.67 24.29 24.29 24.40 24.40 25.24 25.24 25.65 25.65

Further known sources of error: the electrons' incomplete convergence; the phonons' missing dipole–dipole term.
